# A search for the whole electrode reaction for S41: SiMo3H22

Its self-consistent runs, the preliminary ones and those for corrections included. Energies and band edges depend on the cutoff and k-points, and different programs and functionals share no zero
| Program | Functional | Cutoff (eV) | Cell | Å³/atom | k-points | Energy (eV) | Pressure (GPa) | Largest force (eV/Å) |
| --- | --- | --- | --- | --- | --- | --- | --- | --- |
| VASP | r2scan+rvv10 (spin) | 500 | H2 | 11.780 | 30 | −6.81535 |  | 0.0908 |
| VASP | r2scan+rvv10 | 600 | H2 | 12.342 | 18 | −6.82594 | −0.005 | 0.0026 |
| VASP | r2scan+rvv10 | 600 | H2 | 92.853 | 18 | −6.81724 | 0.263 | 0.1970 |
| VASP | r2scan+rvv10 | 600 | H2 | 9.905 | 6 | −6.82726 | 0.073 | 0.0277 |
| VASP | r2scan+rvv10 | 600 | H2 | 63.445 | 22 | −6.81760 | 0.247 | 0.1431 |
| VASP | r2scan+rvv10 | 600 | H2 | 10.026 | 6 | −6.82759 | 0.034 | 0.0173 |
| VASP | r2scan+rvv10 (spin) | 500 | Si2Mo6 | 14.648 | 8 | −179.71319 |  | 0.0000 |
| VASP | r2scan+rvv10 | 600 | Si2Mo6 | 14.446 | 10 | −180.02878 | 0.176 | 0.0000 |
| VASP | r2scan+rvv10 (spin) | 500 | Si2Mo6 | 14.446 | 19 | −179.90151 |  | 0.0000 |
| VASP | r2scan+rvv10 | 500 | Si2Mo6 | 14.446 | 19 | −179.90151 |  | 0.0000 |
| VASP | r2scan+rvv10 | 600 | Si2Mo6 | 14.446 | 28 | −179.94642 | 0.979 | 0.0000 |
| VASP | r2scan+rvv10 (spin) | 500 | H4 | 16.113 | 15 | −13.61795 |  | 0.0800 |
| VASP | r2scan+rvv10 | 600 | H4 | 82.450 | 12 | −13.63370 | 0.179 | 0.0944 |
| VASP | r2scan+rvv10 (spin) | 500 | H4 | 13.946 | 24 | −13.63070 |  | 0.0919 |
| VASP | r2scan+rvv10 | 600 | H4 | 11.521 | 16 | −13.65657 | 0.006 | 0.0059 |
| VASP | r2scan+rvv10 | 600 | H4 | 12.580 | 18 | −13.65719 | 0.002 | 0.0018 |
| VASP | r2scan+rvv10 | 600 | H4 | 12.580 | 80 | −13.65719 | −0.217 | 0.0017 |
| VASP | r2scan+rvv10 (spin) | 500 | Li1H1 | 8.104 | 20 | −8.42751 |  | 0.0000 |
| VASP | r2scan+rvv10 | 600 | Li1H1 | 8.014 | 16 | −8.43561 | 0.008 | 0.0000 |
| VASP | r2scan+rvv10 | 600 | Li1H1 | 8.014 | 56 | −8.43626 | −0.307 | 0.0000 |
